# The RPA on the volume for S2: LiAgH2O2

Its other runs
| Program | Run | Functional | Cutoff or basis | k-mesh | Å³/atom | Energy (eV) | With exact exchange (eV) | RPA correlation (eV) |
| --- | --- | --- | --- | --- | --- | --- | --- | --- |
| VASP | RPA | pbe orbitals | 540 eV | 6×6×6 | 9.223 | −109.95824 |  |  |
| VASP | RPA | pbe orbitals | 540 eV | 1×1×2 | 9.223 | −109.84130 |  |  |
| VASP | RPA | pbe orbitals | 540 eV | 2×2×2 | 9.223 | −109.87729 |  |  |
| VASP | RPA | pbe orbitals | 540 eV | 3×3×2 | 9.223 | −109.94562 |  |  |
| VASP | RPA | pbe orbitals | 540 eV | 6×6×6 | 8.346 | −109.13252 |  |  |
| VASP | RPA | pbe orbitals | 540 eV | 6×6×6 | 10.193 | −110.14505 |  |  |
| VASP | RPA | pbe orbitals | 540 eV | 1×1×2 | 8.346 | −108.97612 | −172.80332 | −218.88119 |
| VASP | RPA | pbe orbitals | 400 eV | 1×1×2 | 8.346 | −107.24872 | −171.51418 | −180.01331 |
| VASP | RPA | pbe orbitals | 400 eV | 2×2×2 | 8.346 | −107.28244 | −167.79066 | −181.15028 |
| VASP | RPA | pbe orbitals | 400 eV | 3×3×2 | 8.346 | −107.31035 | −167.02202 | −181.46868 |
| VASP | RPA | pbe orbitals | 540 eV | 2×2×2 | 8.346 | −109.02683 |  |  |
| VASP | RPA | pbe orbitals | 540 eV | 3×3×2 | 8.346 | −109.11524 |  |  |
| VASP | RPA | pbe orbitals | 540 eV | 1×1×2 | 10.193 | −110.08581 | −175.05847 | −216.84651 |
| VASP | RPA | pbe orbitals | 400 eV | 1×1×2 | 10.193 | −108.32262 | −173.74900 | −177.66513 |
| VASP | RPA | pbe orbitals | 400 eV | 2×2×2 | 10.193 | −108.35585 | −170.65694 | −178.94447 |
| VASP | RPA | pbe orbitals | 400 eV | 3×3×2 | 10.193 | −108.37679 | −170.05499 | −179.20161 |
| VASP | RPA | pbe orbitals | 540 eV | 2×2×2 | 10.193 | −110.09847 |  |  |
| VASP | RPA | pbe orbitals | 540 eV | 3×3×2 | 10.193 | −110.13632 |  |  |
